# Phonons of TlV2AgO6 in DFT: KTlV6Ag2Au2O18

Calculated with VASP (r²SCAN+rVV10) and phonopy.

## The displacements

| Run | Atom | Displacement (Å) | Energy above the undisplaced cell (meV) | Restoring force over displacement (eV/Å²) | Electronic steps |
| --- | --- | --- | --- | --- | --- |
| 1 | O 1 | −0.0000 0.0200 0.0000 | 2.54 | 10.624 | 14 |
| 2 | O 1 | −0.0132 −0.0100 0.0113 | 2.43 | 9.655 | 14 |
| 3 | O 1 | 0.0172 −0.0000 0.0103 | 2.26 | 9.536 | 14 |
| 4 | O 13 | −0.0000 0.0200 0.0000 | 7.51 | 35.657 | 14 |
| 5 | O 13 | −0.0132 −0.0100 0.0113 | 3.17 | 13.903 | 14 |
| 6 | O 13 | 0.0172 −0.0000 0.0103 | 1.78 | 6.838 | 14 |
| 7 | O 25 | −0.0000 0.0200 0.0000 | 1.34 | 4.879 | 14 |
| 8 | O 25 | −0.0132 −0.0100 0.0113 | 2.72 | 11.381 | 14 |
| 9 | O 25 | 0.0172 −0.0000 0.0103 | 6.48 | 29.827 | 14 |
| 10 | V 37 | −0.0000 0.0200 0.0000 | 10.41 | 49.904 | 14 |
| 11 | V 37 | −0.0132 −0.0100 0.0113 | 9.05 | 43.100 | 14 |
| 12 | V 37 | 0.0172 −0.0000 0.0103 | 10.32 | 48.399 | 14 |
| 13 | Ag 49 | −0.0132 −0.0100 0.0113 | 1.07 | 3.107 | 14 |
| 14 | Ag 49 | 0.0172 −0.0000 0.0103 | 1.27 | 4.281 | 14 |
| 15 | Tl 55 | −0.0132 −0.0100 0.0113 | 0.89 | 2.298 | 14 |
| 16 | Tl 55 | 0.0172 −0.0000 0.0103 | 0.84 | 2.100 | 14 |
| 17 | O 1 | 0.0000 −0.0200 −0.0000 | 2.59 | 10.832 | 14 |
| 18 | O 1 | 0.0132 0.0100 −0.0113 | 2.24 | 9.513 | 14 |
| 19 | O 1 | −0.0172 0.0000 −0.0103 | 2.43 | 9.697 | 14 |
| 20 | O 13 | 0.0000 −0.0200 −0.0000 | 6.91 | 32.331 | 14 |
| 21 | O 13 | 0.0132 0.0100 −0.0113 | 3.26 | 14.059 | 14 |
| 22 | O 13 | −0.0172 0.0000 −0.0103 | 1.82 | 6.979 | 14 |
| 23 | O 25 | 0.0000 −0.0200 −0.0000 | 1.46 | 4.940 | 14 |
| 24 | O 25 | 0.0132 0.0100 −0.0113 | 2.67 | 11.347 | 14 |
| 25 | O 25 | −0.0172 0.0000 −0.0103 | 6.89 | 32.847 | 14 |
| 26 | V 37 | 0.0000 −0.0200 −0.0000 | 11.10 | 53.469 | 14 |
| 27 | V 37 | 0.0132 0.0100 −0.0113 | 9.42 | 45.070 | 14 |
| 28 | V 37 | −0.0172 0.0000 −0.0103 | 10.54 | 51.744 | 14 |
| 29 | Ag 49 | 0.0132 0.0100 −0.0113 | 1.05 | 3.195 | 14 |
| 30 | Tl 55 | 0.0132 0.0100 −0.0113 | 0.83 | 2.123 | 14 |
| 31 | Ag 49 | −0.0172 0.0000 −0.0103 | 1.28 | 4.268 | 14 |
| 32 | Tl 55 | −0.0172 0.0000 −0.0103 | 0.84 | 2.107 | 14 |

## The run that the report quotes

```
DAV:   8    -0.946274597174E+03   -0.18691E-03   -0.28936E-03 10384   0.316E-01    0.442E-02
DAV:   9    -0.946274689561E+03   -0.92387E-04   -0.99351E-04 10944   0.186E-01    0.276E-02
DAV:  10    -0.946274723683E+03   -0.34122E-04   -0.33496E-04  8760   0.955E-02    0.149E-02
DAV:  11    -0.946274737694E+03   -0.14012E-04   -0.13108E-04  8104   0.681E-02    0.112E-02
DAV:  12    -0.946274744746E+03   -0.70517E-05   -0.52440E-05  7432   0.373E-02    0.474E-03
DAV:  13    -0.946274746746E+03   -0.20000E-05   -0.19664E-05  5288   0.258E-02    0.369E-03
DAV:  14    -0.946274747414E+03   -0.66732E-06   -0.77773E-06  4544   0.158E-02
   1 F= -.94627475E+03 E0= -.94627475E+03  d E =-.776025E-16
```

```
  FREE ENERGIE OF THE ION-ELECTRON SYSTEM (eV)
  ---------------------------------------------------
  free  energy   TOTEN  =      -946.27474741 eV

  energy  without entropy=     -946.27474741  energy(sigma->0) =     -946.27474741
 POSITION                                       TOTAL-FORCE (eV/Angst)
 -----------------------------------------------------------------------------------
      2.43552      0.12970      5.52737        -0.031689     -0.125483     -0.098908
      7.76909      5.14475      5.50590         0.004467      0.003061      0.003275
     -2.89805      5.14475      5.54884         0.009359     -0.006987     -0.014297
     -0.34339      5.14475      8.58617        -0.001941     -0.000604      0.000669
      4.99018      0.12970      8.56470        -0.006238     -0.002861      0.003044
      0.95319      5.14475      2.93217        -0.000927      0.011405     -0.002944
      0.30490      4.88534      5.75917        -0.003528      0.003313      0.001900
      5.63847     -0.12970      5.73770        -0.002601     -0.004265     -0.002837
     -5.02867     -0.12970      5.78064        -0.005779      0.006045      0.008675
      3.08380     -0.12970      2.70036        -0.047555     -0.084912      0.068977
      1.78723     -0.12970      8.35437         0.004991     -0.012178      0.016306
     -2.24977      4.88534      2.72183         0.005815      0.002914     -0.006057
      6.15963      7.64031      4.09368        -0.008157     -0.011668      0.000391
     -4.50751     -2.38978      4.13662        -0.001070     -0.004078     -0.004368
      0.82606      2.62526      4.11515         0.000344      0.013364      0.002117
      2.56265      7.64031      4.34438         0.133234     -0.688882      0.109814
      1.26607     -2.38978      9.99839        -0.000091     -0.006143     -0.000064
     -2.77092      2.62526      4.36585        -0.000479     -0.006497      0.000112
     -3.41921     -2.62526      7.19286         0.004009      0.013845     -0.001311
      1.91436      2.38978      7.17139         0.004861      0.017840      0.004693
      7.24793      7.40483      7.14992        -0.000358      0.003946      0.000718
      0.17777     -2.62526      6.94215         0.004812      0.006399     -0.005815
      5.51134      2.38978      6.92068         0.002604      0.001896      0.001969
      1.47435      7.40483      1.28815         0.003112      0.010733      0.011967
      2.23395      5.75479      7.60753         0.001908      0.005599     -0.001743
     -1.80305      0.73975      1.97500         0.000393      0.003025      0.001049
     -3.09962      0.73975      7.62900        -0.003171      0.007895      0.008946
      1.15476      0.73975      0.85201        -0.010086      0.002677     -0.006885
     -0.14182      0.73975      6.50601        -0.017004      0.001560     -0.002239
      5.19175      5.75479      6.48454        -0.005130      0.003786     -0.003710
      0.50647     -0.73975      3.67901         0.006585     -0.100478      0.008685
      5.84004      4.27530      3.65754         0.001965     -0.000819     -0.000977
      4.54346      4.27530      9.31154        -0.001677     -0.002929     -0.001302
      1.58566      4.27530     10.43453        -0.004053     -0.003300     -0.000925
     -2.45134     -0.73975      4.80200        -0.001380     -0.003736     -0.000660
      2.88223      4.27530      4.78053         0.004199      0.005415      0.000451
      2.12439     -0.85084      4.04338        -0.095911      1.074267     -0.100031
      0.82781     -0.83084      9.69738        -0.003155      0.009223     -0.006177
     -3.20918      4.18421      4.06485        -0.005522      0.008662      0.009603
      6.59789      9.19925      4.39469         0.010051      0.016121      0.000642
     -4.06925     -0.83084      4.43763         0.010372      0.004277     -0.003757
      1.26432      4.18421      4.41616        -0.002586     -0.020782      0.000511
      0.61603      5.84588      7.24316         0.000522     -0.013287      0.005892
      5.94960      0.83084      7.22169         0.005343      0.000640     -0.002247
      1.91261      5.84588      1.58916         0.001796     -0.030235     -0.020125
     -3.85747     -4.18421      6.89185        -0.007276     -0.031986      0.055464
      1.47610      0.83084      6.87038         0.026093     -0.031235     -0.060825
      6.80967      5.84588      6.84891        -0.001337     -0.009056      0.002482
     -1.62072     -1.08919      7.06750         0.000435      0.001530      0.000953
      3.71285      3.92586      7.04603        -0.000767     -0.000698      0.000546
     -0.32414      8.94090      1.41350         0.000419      0.007870      0.000192
      4.36114      6.10423      4.21903         0.024235     -0.025687     -0.000128
      3.06456     -3.92586      9.87304         0.000502     -0.003107      0.003002
     -0.97243      1.08919      4.24050         0.008446     -0.005147      0.001380
     -1.62072      2.87214      7.06750         0.005493      0.007075     -0.006904
      3.71285     -2.14291      7.04603         0.009971      0.009613      0.024993
     -0.32414      2.87214      1.41350         0.001740     -0.000129      0.000553
      4.36114      2.14291      4.21903        -0.012482     -0.019544     -0.001181
      3.06456      2.14291      9.87304        -0.001220     -0.003354     -0.003856
     -0.97243      7.15795      4.24050        -0.014905     -0.003929      0.000300
 -----------------------------------------------------------------------------------
    total drift:                                0.001153      0.000277     -0.001568
```

## Frequencies at the wave vectors that the supercell holds, in THz

(0.333, 0.333, 0.333): 1.01 1.01 1.33 1.39 1.48 1.51 1.75 1.87 1.99 2.21 2.33 2.43 2.49 2.51 2.56 3.15 3.30 3.60 3.80 3.94 4.32 4.68 5.00 5.02 5.42 5.50 6.05 6.33 6.43 6.66 6.83 6.86 7.62 8.02 8.75 9.00 9.55 9.57 10.20 10.23 10.74 10.75 10.85 10.95 15.09 15.68 16.06 16.39 21.85 22.33 23.83 24.03 26.14 26.38 26.76 27.50 27.68 27.83 27.87 28.46

Further known sources of error: the phonons' missing dipole–dipole term.
